# Thermal expansion and heat capacity: Zn4HI7, polymorph S14

The nominal charges in Zn4HI7 are Zn +2, H -1 and I -1.

Thermal expansion and heat capacity of polymorph S14, from harmonic phonons in the learned potential
| At 300 K | Value | Error bar | The bar covers |
| --- | --- | --- | --- |
| Volume expansion, first order (10⁻⁶/K) | 68.7 | ±1.8 | supercell, mesh and strain; the two theories |
| Volume expansion, quasi-harmonic over volume (10⁻⁶/K) | 67.9 | ±0.8 | the two theories; the fit's range |
| Grüneisen parameter, αBV/Cv | 0.70 | ±0.01 | supercell, mesh and strain; the two theories |
| Cp (J/(K mol of atoms)) | 23.25 | ±0.03 | supercell, mesh and strain; the expansion's bar |
| Vibrational entropy (J/(K mol of atoms)) | 44.94 | ±0.08 | supercell, mesh and strain |
| Static bulk modulus (GPa) | 11.5 | ±0.1 | supercell, mesh and strain |
| Bulk modulus, quasi-harmonic over volume (GPa) | 10.3 | ±0.1 | the fit's range |
| Cp (J/(g K)) | 0.242 | ±0.001 | supercell, mesh and strain; the expansion's bar |
| Debye temperature of the hot limit, from the mean square frequency (K) | 660 | not calculated | nothing |

Linear expansion of S14 at 300 K, to first order (10⁻⁶/K)
| Run | Along a | Along b | Along c | Least principal value | Middle | Greatest |
| --- | --- | --- | --- | --- | --- | --- |
| Main | 23.1 | 30.7 | 13.6 | 12.9 | 23.0 | 32.9 |
| Repeated with other settings | 27.2 | 33.3 | 7.9 | 7.7 | 27.1 | 35.5 |

Against temperature
| T (K) | Volume expansion, first order (10⁻⁶/K) | Volume expansion, quasi-harmonic over volume (10⁻⁶/K) | Cp, first order (J/(g K)) | Bulk modulus, quasi-harmonic over volume (GPa) |
| --- | --- | --- | --- | --- |
| 100 | 62.1 | 61.2 | 0.195 | 11.0 |
| 200 | 67.3 | 66.5 | 0.231 | 10.7 |
| 300 | 68.7 | 67.9 | 0.242 | 10.3 |
| 400 | 69.6 | 68.6 | 0.249 | 10.0 |
| 600 | 70.5 | 68.4 | 0.258 | 9.6 |

Sources of the error bar on the first-order volume expansion of S14, added in quadrature
| Source | Arithmetic | Change (10⁻⁶/K) |
| --- | --- | --- |
| supercell, mesh and strain | 70.34 − 68.73 | 1.61 |
| the two theories | 67.95 − 68.73 | −0.78 |

Limits and warnings
No bar covers anharmonicity beyond the quasi-harmonic level or the functional's error.
With the force constants interpolated between the supercell's own wave vectors, S14 has imaginary modes down to 0.05i THz, which are left out of any sum that meets them. They may be artefacts of that interpolation.
In S14 42% of the rms force at 600 K isn't harmonic, so its values at that temperature and above are rough.
No separate long-range electric term is added to the phonons, so the splitting of longitudinal from transverse optical modes is missing at Γ and rough near it.
Values above room temperature assume that the phase survives.

Wall time and hardware
The relaxation and the phonons at rest, under strain and at each volume, with their tests, in the learned potential, for S14 (24 atoms in the cell): 14 s on one H100 and 20 CPU cores, both shared with up to five other calculations.
